# Powder patterns and thermal motion: Na3Hg2HN6O19, polymorph S4

DFT here is VASP in r²SCAN+rVV10.

The nominal charges in Na3Hg2HN6O19 are Na +1, Hg +2, H +1, N +5 and O -2.

Conventional cell of polymorph S4 at 300 K, from DFT's static cell and the learned potential's expansion by zero-point and thermal motion together
| Space group | a (Å) | b | c | α (°) | β | γ |
| --- | --- | --- | --- | --- | --- | --- |
| P2_1 | 7.948 | 8.209 | 11.771 | 90.0 | 90.6 | 90.0 |

Its highest X-ray peaks from 2θ = 3.1° to 70°, simulated for a wavelength of 1.5406 Å and lines 0.12° wide, each given by the reflection that adds the most at its top, and how far the learned potential's own cell would shift that
| h k l | d (Å) | 2θ (°) | Peak's height (highest = 100) | Shift in 2θ (°) |
| --- | --- | --- | --- | --- |
| 1 0 0 | 7.947 | 11.12 | 100 | −0.08 |
| 0 1 1 | 6.733 | 13.14 | 96 | −0.06 |
| 1 1 −1 | 5.154 | 17.19 | 62 | −0.10 |
| 0 1 2 | 4.783 | 18.54 | 53 | −0.06 |
| 1 1 2 | 4.081 | 21.76 | 45 | −0.09 |
| 1 2 1 | 3.478 | 25.59 | 79 | −0.13 |

Mean square displacements in S4 at 300 K, in the learned potential (Å²)
| H | N | O | Na | Hg |
| --- | --- | --- | --- | --- |
| 0.0336 | 0.0225 | 0.0321 | 0.0276 | 0.0230 |

Limits and warnings
Texture, absorption, anomalous scattering and diffuse scattering are left out.
Neutrons are strongly absorbed by natural Hg, and that absorption is left out.
With the force constants interpolated between the supercell's own wave vectors, S4 has imaginary modes down to 0.22i THz, which are left out of any sum that meets them. At q = (0, 0, 1/5) in the conventional cell's reciprocal axes, interpolation gives 0.22i THz, and a supercell that holds that wave vector gives 0.29 THz. So that mode is an artefact of the interpolation.
In S4 58% of the rms force at 600 K isn't harmonic, so its values at that temperature and above are rough.
For H in S4 51% of the rms force isn't harmonic at 100 K, so that element's motion is rough from there.
No separate long-range electric term is added to the phonons, so the splitting of longitudinal from transverse optical modes is missing at Γ and rough near it.
Ordinary hydrogen gives neutrons a large incoherent background, and the deuteride's strengths would differ.




Further known sources of error: the form of the fit or interpolation.